# Powder patterns and thermal motion: In2Ni3Si3, polymorph S8

DFT here is VASP in r²SCAN+rVV10.

The nominal charges in In2Ni3Si3 are In +3, Ni +2 and Si -4.

Conventional cell of polymorph S8 at 300 K, from DFT's static cell and the learned potential's expansion by zero-point and thermal motion together
| Space group | a (Å) | b | c | α (°) | β | γ |
| --- | --- | --- | --- | --- | --- | --- |
| P1 | 3.752 | 4.758 | 27.631 | 92.9 | 92.6 | 90.1 |

Its highest X-ray peaks from 2θ = 3.1° to 70°, simulated for a wavelength of 1.5406 Å and lines 0.12° wide, each given by the reflection that adds the most at its top, and how far the learned potential's own cell would shift that
| h k l | d (Å) | 2θ (°) | Peak's height (highest = 100) | Shift in 2θ (°) |
| --- | --- | --- | --- | --- |
| 1 1 0 | 2.936 | 30.42 | 100 | 0.01 |
| 0 0 10 | 2.757 | 32.45 | 98 | 0.09 |
| 1 0 11 | 2.041 | 44.34 | 65 | 0.10 |
| 1 0 −12 | 1.999 | 45.32 | 60 | 0.02 |
| −1 2 4 | 1.921 | 47.28 | 63 | −0.05 |
| 2 0 −1 | 1.876 | 48.50 | 73 | −0.13 |

Mean square displacements in S8 at 300 K, in the learned potential (Å²)
| Si | Ni | In |
| --- | --- | --- |
| 0.0067 | 0.0070 | 0.0202 |

Limits and warnings
Texture, absorption, anomalous scattering and diffuse scattering are left out.
Neutrons are strongly absorbed by natural In, and that absorption is left out.
With the force constants interpolated between the supercell's own wave vectors, S8 has imaginary modes down to 0.33i THz, which are left out of any sum that meets them. At q = (1/2, 1/2, 0) in the conventional cell's reciprocal axes, interpolation gives 0.33i THz, and a supercell that holds that wave vector gives 0.32i THz. So the structure may distort when cold, and values that hang on the lowest modes are unsure.
For In in S8 48% of the rms force isn't harmonic at 600 K, so that element's motion is rough from there.
No separate long-range electric term is added to the phonons, so the splitting of longitudinal from transverse optical modes is missing at Γ and rough near it.


DFT did not finish relaxing S8, so its peaks' angles, and their shifts in the learned potential's cell, are for a cell that isn't
  at DFT's minimum.